# The study of a defect for F1-1: Ca3Sc2P4O16

Its self-consistent runs, the preliminary ones and those for corrections included. Energies and band edges depend on the cutoff and k-points, and different programs and functionals share no zero. A gap that is reported also takes in k-points off these meshes
| Program | Functional | Cutoff (eV) | Cell | Å³/atom | k-points | Energy (eV) | Band edges on its mesh (eV) | Pressure (GPa) | Largest force (eV/Å) |
| --- | --- | --- | --- | --- | --- | --- | --- | --- | --- |
| Our DFT code | r2scan+rvv10 | 500 | Ca6Sc4P8O32 | 12.621 | 10 | −43813.46062 | 4.8221 9.8444 | 0.367 | 0.0833 |
| Our DFT code | r2scan+rvv10 | 500 | Ca6Sc4P8O32 | 12.652 | 10 | −43813.46331 | 4.7976 9.8085 | −0.000 | 0.0037 |
| Our DFT code | r2scan+rvv10 | 500 | Ca6Sc4P8O32 | 12.652 | 38 | −43813.46349 | 4.7984 9.8081 | −0.000 | 0.0038 |
| Our DFT code | r2scan (the frozen core as stored) | 500 | Ca6Sc4P8O32 | 12.652 | 10 | −43833.65210 | 4.8078 9.8180 | 0.813 | 0.0870 |
| Our DFT code | r2scan (the frozen core as stored) | 500 | Ca6Sc4P8O32 | 12.652 | 38 | −43833.65227 | 4.8086 9.8177 | 0.814 | 0.0870 |
| Our DFT code | r2scan (the frozen core as stored) | 500 | Ca6Sc4P8O32 | 12.652 | 38 | −43833.65227 | 4.8086 9.8177 |  |  |
| Our DFT code | hse06 (the frozen core as stored) | 500 | Ca6Sc4P8O32 | 12.652 | 6 | −43719.63850 | 4.0229 10.4968 |  |  |
| Our DFT code | r2scan (the frozen core as stored) | 500 | Ca6Sc4P8O32 | 12.652 | 16 | −43833.65229 | 4.8037 9.8167 | 0.813 | 0.0870 |
| VASP | r2scan | 420 | Ca6Sc4P8O32 | 12.652 | 16 | −508.50855 |  | −1.677 | 0.2840 |
| VASP | r2scan+rvv10 | 420 | Ca6Sc4P8O32 | 12.652 | 16 | −499.00305 |  | −2.586 | 0.2350 |
| Our DFT code | r2scan | 500 | Ca6Sc4P8O32 | 12.652 | 10 | −43833.68879 | 4.8114 9.8227 | 0.928 | 0.0632 |
| Our DFT code | r2scan | 500 | Ca6Sc4P8O32 | 12.652 | 38 | −43833.68897 | 4.8121 9.8224 | 0.928 | 0.0632 |
| Our DFT code | r2scan | 500 | Ca6Sc4P8O32 | 12.652 | 10 | −43833.68879 | 4.8114 9.8227 |  |  |
| VASP | r2scan+rvv10 | 420 | Bi2 | 36.734 | 85 | −116.42882 |  | −0.655 | 0.0733 |
| VASP | r2scan+rvv10 | 420 | Ca1 | 43.109 | 56 | −6.74479 |  | −0.135 | 0.0000 |
| VASP | r2scan+rvv10 | 420 | P4 | 20.719 | 50 | −35.57264 |  | −1.224 | 0.0404 |
| VASP | r2scan+rvv10 | 420 | Sc2 | 24.910 | 100 | −22.16573 |  | −0.393 | 0.0000 |
| Our DFT code | r2scan+rvv10 (spin) | 500 | Ca3P2O8 | 11.381 | 16 | −11546.64637 | 6.8013 13.1809 | −1.328 | 0.0144 |
| Our DFT code | r2scan+rvv10 | 500 | Ca3P2O8 | 11.251 | 10 | −11546.65399 | 6.9587 13.2826 | 0.029 | 0.0236 |
| Our DFT code | r2scan+rvv10 | 500 | Ca3P2O8 | 11.251 | 32 | −11546.65405 | 6.9436 13.3130 | 0.030 | 0.0239 |
| Our DFT code | r2scan+rvv10 (spin) | 500 | Sc2P2O8 | 10.511 | 13 | −10360.87535 | 6.7335 11.9161 | −1.443 | 0.0959 |
| Our DFT code | r2scan+rvv10 | 500 | Sc2P2O8 | 10.400 | 9 | −10360.88378 | 6.8759 12.1430 | −0.007 | 0.0049 |
| Our DFT code | r2scan+rvv10 | 500 | Sc2P2O8 | 10.400 | 40 | −10360.88389 | 6.8759 12.1147 | −0.006 | 0.0049 |
| Our DFT code | r2scan+rvv10 (spin) | 500 | Bi4P4O16 | 12.351 | 14 | −61767.39226 | 7.4044 11.8048 | −1.010 | 0.0762 |
| Our DFT code | r2scan+rvv10 | 500 | Bi4P4O16 | 12.208 | 10 | −61767.40826 | 7.5503 12.2742 | 0.028 | 0.0184 |
| Our DFT code | r2scan+rvv10 | 500 | Bi4P4O16 | 12.208 | 50 | −61767.40812 | 7.5779 12.0328 | 0.028 | 0.0184 |
| Our DFT code | r2scan+rvv10 (spin) | 500 | Ca8Bi2P6O26 | 12.884 | 10 | −58765.53132 | 6.4970 10.9784 | −2.139 | 0.2059 |
| Our DFT code | r2scan+rvv10 | 500 | Ca8Bi2P6O26 | 12.559 | 8 | −58765.64311 | 6.9013 11.4749 | 0.005 | 0.0165 |
| Our DFT code | r2scan+rvv10 | 500 | Ca8Bi2P6O26 | 12.559 | 30 | −58765.64316 | 6.9079 11.4000 | 0.005 | 0.0156 |

Its other runs
| Program | Run | Functional | Cutoff or basis | Atoms | k-mesh | Charge | Energy (eV) | Levels round the gap (eV) |
| --- | --- | --- | --- | --- | --- | --- | --- | --- |
| VASP | supercell | pbesol | 300 eV | 100 | one point |  | −794.13765 | 1.981 1.995 6.537 6.582 |
| VASP | supercell | pbesol | 300 eV | 100 | one point | +3 | −799.62543 | 1.946 1.958 1.981 6.510 |
| VASP | supercell | pbesol | 300 eV | 100 | one point | +3 | −799.37732 | 1.974 1.983 2.012 6.423 |
| VASP | supercell | pbesol | 300 eV | 100 | one point | +3 | −799.38144 | 1.944 1.966 1.980 6.570 |
| VASP | supercell | pbesol | 300 eV | 100 | one point | +1 | −795.53805 | 2.159 2.167 6.420 6.690 |
| VASP | supercell | pbesol | 300 eV | 100 | one point | +1 | −795.54051 | 2.164 2.175 6.414 6.683 |
| VASP | supercell | pbesol | 300 eV | 100 | one point | +1 | −795.53947 | 2.149 2.159 6.414 6.694 |
| VASP | supercell | pbesol | 300 eV | 100 | one point | +1 | −795.53876 | 2.165 2.178 6.393 6.688 |
| VASP | supercell | pbesol | 300 eV | 100 | one point | +1 | −795.53535 | 2.160 2.174 6.406 6.696 |
| VASP | supercell | pbesol | 300 eV | 100 | one point | -1 | −783.28491 | 2.171 5.851 6.666 6.703 |
| VASP | supercell | pbesol | 300 eV | 100 | one point | -1 | −783.28105 | 2.181 5.837 6.680 6.713 |
| VASP | supercell | pbesol | 300 eV | 100 | one point | -1 | −783.27898 | 2.147 5.902 6.617 6.671 |
| VASP | supercell | pbesol | 300 eV | 100 | one point | -1 | −783.25990 | 2.170 5.874 6.661 6.691 |
| VASP | supercell | pbesol | 300 eV | 100 | one point | -1 | −783.54124 | 2.169 5.493 6.633 6.669 |
| VASP | supercell | pbesol | 300 eV | 100 | one point | +1 | −795.54014 | 2.165 2.173 6.401 6.686 |
| VASP | supercell | pbesol | 300 eV | 100 | one point |  | −789.48255 | 2.113 5.772 6.621 6.680; 2.049 2.116 6.591 6.640 |
| VASP | supercell | pbesol | 300 eV | 100 | one point |  | −789.44484 | 2.113 5.663 6.623 6.682; 2.065 2.115 6.514 6.628 |
| VASP | supercell | pbesol | 300 eV | 100 | one point |  | −789.47979 | 2.116 5.760 6.623 6.692; 2.043 2.119 6.586 6.637 |
| VASP | supercell | pbesol | 300 eV | 100 | one point | +2 | −797.64788 | 1.976 2.003 6.471 6.698; 2.036 2.048 2.070 6.472 |
| VASP | supercell | pbesol | 300 eV | 100 | one point | +2 | −797.64953 | 1.981 2.009 6.469 6.700; 2.038 2.050 2.075 6.470 |
| VASP | supercell | r2scan+rvv10 | 420 eV | 100 | one point |  | −998.09312 | 1.306 1.310 6.340 6.381 |
| VASP | supercell | r2scan+rvv10 | 420 eV | 100 | one point | +1 | −1047.97637 | 1.509 1.519 6.270 6.493 |
| VASP | supercell | r2scan+rvv10 | 420 eV | 100 | one point | -1 | −1036.65671 | 1.540 5.069 6.447 6.472 |
| VASP | supercell | r2scan+rvv10 | 420 eV | 100 | one point |  | −1042.37256 | 1.428 5.090 6.409 6.475; 1.395 1.431 6.407 6.477 |
| VASP | supercell | pbesol | 300 eV | 100 | one point |  | −794.13147 | 1.991 2.002 6.530 6.575 |
| VASP | supercell | r2scan+rvv10 | 420 eV | 100 | one point | +1 | −1046.88163 | 1.745 1.754 4.080 5.560 |
